# Tests for magnetic moments: Lu9Nb2Tl

Lu9Nb2Tl is treated as an alloy, with no charges.

Our DFT code, spin-polarised r²SCAN, polymorph S87, seeded moments: parallel (some lines and columns)
Crystal: 48 atoms, lattice volume = 1271.318 Å³
Starting moments: Σ|m| = 48 μB on 48 of 48 sites
SCF iter   1: F=-611716.701045 eV  dr2=1.42e3  M=9.001 μB ∫|m|=9.001 μB
SCF iter   2: F=-612596.345891 eV  dr2=5.31e2  M=8.505 μB ∫|m|=8.506 μB
SCF iter  46: F=-613116.941352 eV  dr2=1.96e-2  M=4.154 μB ∫|m|=9.029 μB
SCF iter  91: F=-613116.963583 eV  dr2=1.14e-6  M=4.203 μB ∫|m|=9.811 μB
SCF converged after 91 iterations
Magnetization: 4.2035 μB (530.1017 up, 525.8983 down)
Absolute magnetization: 9.8963 μB (∫|ρ↑−ρ↓|, with the PAW one-centre terms)
E sigma→0 (E₀):  -613116.840295 eV
